# Searches of neighbouring compositions: Hf8GaMo4

DFT here is VASP in r²SCAN+rVV10. “The potential” is a learned interatomic potential.

Hf5GaMo2, as DFT relaxed it:
P4/mmm; a 3.369, b 3.369, c 13.447, α 90.0, β 90.0, γ 90.0
Hf 1b 0.000 0.000 0.500
Hf 2h 0.500 0.500 0.350
Hf 2h 0.500 0.500 0.878
Ga 1a 0.000 0.000 0.000
Mo 2g 0.000 0.000 0.765
Hf has 12 to 14 neighbours at 2.83–3.37 Å; Ga has 10 neighbours at 2.89–3.15 Å; Mo has 8 neighbours at 2.83–2.84 Å.

The relaxation of Hf5GaMo2 on the coarser k-mesh, printed by the script:
step   energy/eV  volume/Å³  force/(eV/Å)  pressure/GPa  cycles
   1   -303.1653     154.53        0.2111        -1.904      41
   2  -303.18558    152.235        0.0147         0.252      14
   3  -303.18668    152.554        0.0152          0.03      13
   4  -303.20789    152.554         0.087        -0.013      21
   5  -303.20955    152.683         0.018        -0.006      12
   6  -303.20992    152.641        0.0037        -0.026      22

VASP's OSZICAR for Hf5GaMo2, on the final 10×10×3 k-mesh:
DAV:  18    -0.686580131886E+03    0.39807E+02   -0.44187E+01  8224   0.888E+00    0.407E+03
DAV:  19    -0.650641234657E+03    0.35939E+02   -0.77019E+00  7496   0.694E+00    0.405E+03
DAV:  20    -0.616430354269E+03    0.34211E+02   -0.19742E+02  7784   0.253E+01    0.395E+03
DAV:  21    -0.591955171430E+03    0.24475E+02   -0.23202E+01  7264   0.164E+01    0.394E+03
DAV:  22    -0.565172809393E+03    0.26782E+02   -0.59293E+00  7616   0.699E+00    0.393E+03
DAV:  23    -0.560195478620E+03    0.49773E+01   -0.23844E+00  7504   0.473E+00    0.393E+03
DAV:  24    -0.635485038215E+03   -0.75290E+02   -0.64455E+01  7680   0.195E+01    0.384E+03
DAV:  25    -0.664364499102E+03   -0.28879E+02   -0.67987E+01  7192   0.162E+01    0.951E+02
DAV:  26    -0.387052204829E+03    0.27731E+03   -0.51560E+02  9040   0.111E+02    0.260E+02
DAV:  27    -0.378025329083E+03    0.90269E+01   -0.14982E+02  7808   0.560E+01    0.310E+02
DAV:  28    -0.374796358811E+03    0.32290E+01   -0.21365E+01  8488   0.308E+01    0.280E+02
DAV:  29    -0.367012946741E+03    0.77834E+01   -0.82711E+01  7816   0.284E+01    0.130E+02
DAV:  30    -0.336370919378E+03    0.30642E+02   -0.28239E+01  8160   0.221E+01    0.133E+02
DAV:  31    -0.329265919053E+03    0.71050E+01   -0.15184E+01  7952   0.150E+01    0.154E+02
DAV:  32    -0.328552261354E+03    0.71366E+00   -0.29775E+00  7408   0.992E+00    0.176E+02
DAV:  33    -0.324501042245E+03    0.40512E+01   -0.16547E+00  8536   0.615E+00    0.198E+02
DAV:  34    -0.311531795949E+03    0.12969E+02   -0.54675E+00  8320   0.822E+00    0.242E+02
DAV:  35    -0.307471233775E+03    0.40606E+01   -0.35996E+00  8096   0.557E+00    0.241E+02
DAV:  36    -0.308290300407E+03   -0.81907E+00   -0.39070E-01  7336   0.242E+00    0.237E+02
DAV:  37    -0.308350226710E+03   -0.59926E-01   -0.23419E-02  8096   0.691E-01    0.235E+02
DAV:  38    -0.306276499680E+03    0.20737E+01   -0.12769E+00  8680   0.332E+00    0.217E+02
DAV:  39    -0.305596400826E+03    0.68010E+00   -0.66665E-01  7128   0.311E+00    0.227E+02
DAV:  40    -0.305115852536E+03    0.48055E+00   -0.32760E-01  8240   0.217E+00    0.230E+02
DAV:  41    -0.304463625131E+03    0.65223E+00   -0.76731E-01  8456   0.240E+00    0.242E+02
DAV:  42    -0.304544045612E+03   -0.80420E-01   -0.40964E-02  7328   0.884E-01    0.241E+02
DAV:  43    -0.304687296681E+03   -0.14325E+00   -0.31120E-02  8720   0.517E-01    0.238E+02
DAV:  44    -0.304388954972E+03    0.29834E+00   -0.17337E-01  7264   0.122E+00    0.230E+02
DAV:  45    -0.304296859769E+03    0.92095E-01   -0.38906E-01  8376   0.339E+00    0.207E+02
DAV:  46    -0.304186226581E+03    0.11063E+00   -0.10481E-01  7456   0.145E+00    0.184E+02
DAV:  47    -0.304202659622E+03   -0.16433E-01   -0.12267E-01  8064   0.221E+00    0.171E+02
DAV:  48    -0.304222662161E+03   -0.20003E-01   -0.36231E-02  8560   0.108E+00    0.165E+02
DAV:  49    -0.304365564971E+03   -0.14290E+00   -0.13163E-01  7864   0.146E+00    0.151E+02
DAV:  50    -0.304532675104E+03   -0.16711E+00   -0.13720E-01  7984   0.123E+00    0.140E+02
DAV:  51    -0.304307396724E+03    0.22528E+00   -0.99523E-02  7032   0.108E+00    0.131E+02
DAV:  52    -0.304531176892E+03   -0.22378E+00   -0.25894E-01  7320   0.196E+00    0.119E+02
DAV:  53    -0.304083003556E+03    0.44817E+00   -0.38988E-01  7928   0.179E+00    0.118E+02
DAV:  54    -0.303827454456E+03    0.25555E+00   -0.30836E-01  7784   0.213E+00    0.114E+02
DAV:  55    -0.303500049305E+03    0.32741E+00   -0.46756E-01  7680   0.240E+00    0.106E+02
DAV:  56    -0.303415811289E+03    0.84238E-01   -0.28119E-01  7552   0.185E+00    0.101E+02
DAV:  57    -0.303494458836E+03   -0.78648E-01   -0.24688E-01  8024   0.247E+00    0.995E+01
DAV:  58    -0.303504803899E+03   -0.10345E-01   -0.49278E-02  8112   0.880E-01    0.971E+01
DAV:  59    -0.303462340964E+03    0.42463E-01   -0.24212E-02  8560   0.712E-01    0.973E+01
DAV:  60    -0.303502003024E+03   -0.39662E-01   -0.42352E-02  6968   0.882E-01    0.999E+01
DAV:  61    -0.303490644655E+03    0.11358E-01   -0.11950E-02  7448   0.469E-01    0.103E+02
DAV:  62    -0.303423627677E+03    0.67017E-01   -0.44152E-02  6288   0.847E-01    0.939E+01
DAV:  63    -0.303436011367E+03   -0.12384E-01   -0.77059E-03  7304   0.460E-01    0.894E+01
DAV:  64    -0.303433206115E+03    0.28053E-02   -0.20986E-02  8584   0.675E-01    0.810E+01
DAV:  65    -0.303334172338E+03    0.99034E-01   -0.52343E-02  7936   0.942E-01    0.680E+01
DAV:  66    -0.303267358460E+03    0.66814E-01   -0.12307E-01  7808   0.137E+00    0.495E+01
DAV:  67    -0.303261137526E+03    0.62209E-02   -0.42847E-02  8312   0.901E-01    0.312E+01
DAV:  68    -0.303244707312E+03    0.16430E-01   -0.18370E-02  7248   0.517E-01    0.233E+01
DAV:  69    -0.303230497803E+03    0.14210E-01   -0.25118E-02  7176   0.662E-01    0.121E+01
DAV:  70    -0.303227986119E+03    0.25117E-02   -0.12186E-02  7464   0.410E-01    0.537E+00
DAV:  71    -0.303228368820E+03   -0.38270E-03   -0.29521E-03  7240   0.235E-01    0.249E+00
DAV:  72    -0.303228404765E+03   -0.35946E-04   -0.15739E-03  8968   0.221E-01    0.212E+00
DAV:  73    -0.303228359625E+03    0.45140E-04   -0.38495E-04  8744   0.102E-01    0.188E+00
DAV:  74    -0.303228103956E+03    0.25567E-03   -0.46871E-04  6656   0.762E-02    0.850E-01
DAV:  75    -0.303228071948E+03    0.32007E-04   -0.17831E-04  7312   0.533E-02    0.137E-01
DAV:  76    -0.303228072714E+03   -0.76516E-06   -0.15977E-05  6256   0.173E-02
   1 F= -.30322807E+03 E0= -.30320978E+03  d E =-.365894E-01

Hf6GaMo3, as DFT relaxed it:
Cm; a 14.354, b 4.759, c 17.267, α 90.0, β 106.0, γ 90.0
Hf 2a 0.958 0.500 0.882
Hf 2a 0.765 0.500 0.317
Hf 2a 0.831 0.500 0.502
Hf 2a 0.896 0.500 0.698
Hf 2a 0.998 0.000 0.003
Hf 2a 0.742 0.000 0.199
Hf 2a 0.126 0.000 0.883
Hf 2a 0.940 0.000 0.317
Hf 2a 0.998 0.000 0.502
Hf 2a 0.063 0.000 0.698
Hf 2a 0.672 0.000 0.008
Hf 2a 0.885 0.500 0.199
Hf 2a 0.290 0.500 0.883
Hf 2a 0.035 0.500 0.115
Hf 2a 0.101 0.500 0.312
Hf 2a 0.164 0.500 0.502
Hf 2a 0.229 0.500 0.698
Hf 2a 0.827 0.500 0.008
Ga 2a 0.863 0.000 0.600
Ga 2a 0.030 0.500 0.600
Ga 2a 0.197 0.000 0.599
Mo 2a 0.686 0.500 0.108
Mo 2a 0.800 0.000 0.408
Mo 2a 0.928 0.000 0.792
Mo 2a 0.880 0.000 0.108
Mo 2a 0.967 0.500 0.408
Mo 2a 0.094 0.500 0.790
Mo 2a 0.063 0.000 0.199
Mo 2a 0.134 0.000 0.412
Mo 2a 0.260 0.000 0.790
Hf has 11 to 14 neighbours at 2.75–3.46 Å; Ga has 10 neighbours at 2.88–3.19 Å; Mo has 8 to 10 neighbours at 2.66–3.26 Å.

The relaxation of Hf6GaMo3 on the coarser k-mesh, printed by the script:
step    energy/eV  volume/Å³  force/(eV/Å)  pressure/GPa  cycles
   1  -1132.27775    573.387        0.3594        -2.032      40
   2  -1132.35947    566.402        0.0776          0.22      15
   3  -1132.36137    566.998        0.0127        -0.045      21
   4  -1132.39615    566.998        0.1445         0.004       6
   5  -1132.40453    566.726        0.0178          0.02      34

VASP's OSZICAR for Hf6GaMo3, on the final 8×5×2 k-mesh:
       N       E                     dE             d eps       ncg     rms          rms(c)
DAV:   1    -0.113267975625E+04   -0.11327E+04   -0.22073E+01 23475   0.138E+01    0.184E+02
DAV:   2    -0.113329771309E+04   -0.61796E+00   -0.56256E+00 34410   0.554E+00    0.128E+02
DAV:   3    -0.131672044135E+04   -0.18342E+03   -0.27253E+02 33825   0.415E+01    0.169E+02
DAV:   4    -0.114124610819E+04    0.17547E+03   -0.22566E+02 31410   0.236E+01    0.391E+01
DAV:   5    -0.113349920413E+04    0.77469E+01   -0.46935E+01 32175   0.126E+01    0.358E+01
DAV:   6    -0.113545944662E+04   -0.19602E+01   -0.14023E+01 29580   0.667E+00    0.183E+01
DAV:   7    -0.113370648900E+04    0.17530E+01   -0.21500E+01 33675   0.721E+00    0.787E+00
DAV:   8    -0.113238217219E+04    0.13243E+01   -0.93517E+00 32430   0.455E+00    0.435E+00
DAV:   9    -0.113254179704E+04   -0.15962E+00   -0.11349E+00 31305   0.229E+00    0.730E+00
DAV:  10    -0.113250518029E+04    0.36617E-01   -0.13556E-01 31755   0.906E-01    0.863E+00
DAV:  11    -0.113251447352E+04   -0.92932E-02   -0.38178E-02 33135   0.518E-01    0.102E+01
DAV:  12    -0.113252037768E+04   -0.59042E-02   -0.56551E-02 32925   0.748E-01    0.840E+00
DAV:  13    -0.113249230132E+04    0.28076E-01   -0.19547E-01 30930   0.141E+00    0.670E+00
DAV:  14    -0.113249825402E+04   -0.59527E-02   -0.73145E-02 31245   0.696E-01    0.738E+00
DAV:  15    -0.113249363825E+04    0.46158E-02   -0.90975E-03 30915   0.277E-01    0.657E+00
DAV:  16    -0.113249284291E+04    0.79533E-03   -0.18875E-03 33210   0.179E-01    0.618E+00
DAV:  17    -0.113248786042E+04    0.49825E-02   -0.40357E-03 32745   0.218E-01    0.527E+00
DAV:  18    -0.113248208273E+04    0.57777E-02   -0.15829E-02 29865   0.316E-01    0.292E+00
DAV:  19    -0.113248279655E+04   -0.71382E-03   -0.18258E-03 31920   0.121E-01    0.342E+00
DAV:  20    -0.113248299741E+04   -0.20086E-03   -0.10638E-03 31350   0.671E-02    0.313E+00
DAV:  21    -0.113248265002E+04    0.34738E-03   -0.38625E-04 31815   0.430E-02    0.356E+00
DAV:  22    -0.113248256880E+04    0.81228E-04   -0.47414E-04 31950   0.740E-02    0.294E+00
DAV:  23    -0.113248228419E+04    0.28461E-03   -0.11472E-03 33195   0.115E-01    0.189E+00
DAV:  24    -0.113248369979E+04   -0.14156E-02   -0.55687E-03 33105   0.209E-01    0.296E+00
DAV:  25    -0.113248184251E+04    0.18573E-02   -0.15397E-03 32595   0.146E-01    0.190E+00
DAV:  26    -0.113248147369E+04    0.36882E-03   -0.61957E-04 32250   0.564E-02    0.162E+00
DAV:  27    -0.113248092684E+04    0.54685E-03   -0.69194E-04 33210   0.796E-02    0.117E+00
DAV:  28    -0.113248091211E+04    0.14727E-04   -0.12059E-04 26040   0.263E-02    0.109E+00
DAV:  29    -0.113248065248E+04    0.25964E-03   -0.12108E-04 25365   0.245E-02    0.105E+00
DAV:  30    -0.113248069255E+04   -0.40073E-04   -0.12586E-05 17025   0.179E-02    0.996E-01
DAV:  31    -0.113248032056E+04    0.37199E-03   -0.26574E-04 28260   0.356E-02    0.887E-01
DAV:  32    -0.113248002234E+04    0.29822E-03   -0.38988E-04 29190   0.450E-02    0.748E-01
DAV:  33    -0.113248001934E+04    0.29933E-05   -0.91268E-05 26100   0.235E-02    0.597E-01
DAV:  34    -0.113247996102E+04    0.58321E-04   -0.42252E-05 21165   0.183E-02    0.455E-01
DAV:  35    -0.113247992943E+04    0.31591E-04   -0.93367E-05 25905   0.240E-02    0.286E-01
DAV:  36    -0.113247990306E+04    0.26371E-04   -0.30974E-05 18225   0.173E-02    0.199E-01
DAV:  37    -0.113247988649E+04    0.16571E-04   -0.48378E-05 22650   0.183E-02    0.201E-01
DAV:  38    -0.113247988831E+04   -0.18260E-05   -0.78563E-06 13905   0.121E-02
   1 F= -.11324799E+04 E0= -.11324045E+04  d E =-.150689E+00

Hf7GaMo3, as DFT relaxed it:
P1; a 5.598, b 8.714, c 10.028, α 115.0, β 97.4, γ 101.1
Hf 0.931 0.413 0.088
Hf 0.413 0.319 0.181
Hf 0.886 0.217 0.280
Hf 0.692 0.463 0.531
Hf 0.173 0.362 0.632
Hf 0.149 0.775 0.735
Hf 0.633 0.677 0.834
Hf 0.423 0.908 0.081
Hf 0.906 0.812 0.178
Hf 0.395 0.716 0.278
Hf 0.184 0.956 0.525
Hf 0.675 0.861 0.631
Hf 0.651 0.280 0.743
Hf 0.142 0.178 0.839
Ga 0.336 0.133 0.357
Ga 0.732 0.054 0.456
Mo 0.484 0.506 0.001
Mo 0.842 0.626 0.365
Mo 0.243 0.553 0.449
Mo 0.075 0.583 0.916
Mo 0.976 0.004 0.000
Mo 0.582 0.086 0.921
Hf has 11 to 14 neighbours at 2.72–3.45 Å; Ga has 9 or 10 neighbours at 2.65–3.38 Å; Mo has 8 neighbours at 2.58–3.01 Å.

The relaxation of Hf7GaMo3 on the coarser k-mesh, printed by the script:
step   energy/eV  volume/Å³  force/(eV/Å)  pressure/GPa  cycles
   1  -849.73588    427.688        0.2195         -1.92      37
   2  -849.79078    422.148        0.0474         0.181      15
   3  -849.79165    422.508         0.009         0.016      19

VASP's OSZICAR for Hf7GaMo3, on the final 6×5×4 k-mesh:
       N       E                     dE             d eps       ncg     rms          rms(c)
DAV:   1    -0.851798354546E+03   -0.85180E+03   -0.26918E+01 30592   0.186E+01    0.172E+02
DAV:   2    -0.851899071653E+03   -0.10072E+00   -0.27230E+01 34528   0.172E+01    0.118E+02
DAV:   3    -0.890350614583E+03   -0.38452E+02   -0.20449E+02 34872   0.431E+01    0.330E+01
DAV:   4    -0.846950052096E+03    0.43401E+02   -0.11497E+02 33360   0.372E+01    0.143E+01
DAV:   5    -0.849661077953E+03   -0.27110E+01   -0.24370E+01 31064   0.118E+01    0.253E+01
DAV:   6    -0.849893278840E+03   -0.23220E+00   -0.24375E+00 33072   0.449E+00    0.615E+00
DAV:   7    -0.849911178861E+03   -0.17900E-01   -0.24682E-01 33784   0.152E+00    0.544E+00
DAV:   8    -0.849908929277E+03    0.22496E-02   -0.29520E-02 33912   0.454E-01    0.557E+00
DAV:   9    -0.849908083204E+03    0.84607E-03   -0.63632E-03 32264   0.254E-01    0.654E+00
DAV:  10    -0.849907306188E+03    0.77702E-03   -0.16464E-02 33288   0.417E-01    0.559E+00
DAV:  11    -0.849943075835E+03   -0.35770E-01   -0.23689E-01 32656   0.136E+00    0.122E+01
DAV:  12    -0.849935109963E+03    0.79659E-02   -0.81826E-02 32152   0.989E-01    0.113E+01
DAV:  13    -0.849920130345E+03    0.14980E-01   -0.10531E-02 30464   0.429E-01    0.933E+00
DAV:  14    -0.849904453841E+03    0.15677E-01   -0.10123E-02 32384   0.349E-01    0.692E+00
DAV:  15    -0.849897541659E+03    0.69122E-02   -0.50314E-03 32832   0.225E-01    0.573E+00
DAV:  16    -0.849888957876E+03    0.85838E-02   -0.85601E-03 32752   0.318E-01    0.375E+00
DAV:  17    -0.849885505256E+03    0.34526E-02   -0.46052E-03 32736   0.190E-01    0.258E+00
DAV:  18    -0.849883347002E+03    0.21583E-02   -0.32899E-03 32352   0.149E-01    0.159E+00
DAV:  19    -0.849882600238E+03    0.74676E-03   -0.16607E-03 32752   0.122E-01    0.942E-01
DAV:  20    -0.849882383355E+03    0.21688E-03   -0.68068E-04 32272   0.706E-02    0.599E-01
DAV:  21    -0.849882299111E+03    0.84244E-04   -0.38472E-04 32200   0.543E-02    0.371E-01
DAV:  22    -0.849882294705E+03    0.44057E-05   -0.11124E-04 29168   0.279E-02    0.229E-01
DAV:  23    -0.849882272044E+03    0.22661E-04   -0.21885E-05 20464   0.231E-02    0.181E-01
DAV:  24    -0.849882269593E+03    0.24516E-05   -0.95933E-06 15184   0.178E-02
   1 F= -.84988227E+03 E0= -.84983961E+03  d E =-.853265E-01

The lowest states of the two searches for Hf6GaMo3, in the potential:
group   atoms  Å³/atom  meV/atom
Cm         30    19.11       0.0
Cm         30    19.12       0.3
Pmm2       20    19.10       0.5
P4/mmm     20    19.13       2.9
Pmm2       20    19.10       7.7
Pmm2       20    19.05       8.0
Pmmm       20    19.13       9.1
Pmm2       20    19.08      10.2
P4mm       20    19.13      10.7
P4mm       20    19.10      10.9
P4mm       10    19.10      11.7
Cm         10    19.13      13.7

The lowest of them:
Cm; a 14.399, b 4.778, c 17.347, α 90.0, β 106.1, γ 90.0
Hf 2a 0.958 0.500 0.884
Hf 2a 0.764 0.500 0.316
Hf 2a 0.831 0.500 0.502
Hf 2a 0.896 0.500 0.698
Hf 2a 0.998 0.000 0.003
Hf 2a 0.742 0.000 0.199
Hf 2a 0.126 0.000 0.884
Hf 2a 0.941 0.000 0.316
Hf 2a 0.997 0.000 0.502
Hf 2a 0.063 0.000 0.698
Hf 2a 0.672 0.000 0.008
Hf 2a 0.885 0.500 0.199
Hf 2a 0.291 0.500 0.884
Hf 2a 0.035 0.500 0.115
Hf 2a 0.101 0.500 0.311
Hf 2a 0.164 0.500 0.502
Hf 2a 0.229 0.500 0.698
Hf 2a 0.827 0.500 0.008
Ga 2a 0.863 0.000 0.600
Ga 2a 0.030 0.500 0.600
Ga 2a 0.197 0.000 0.599
Mo 2a 0.687 0.500 0.108
Mo 2a 0.800 0.000 0.408
Mo 2a 0.927 0.000 0.792
Mo 2a 0.879 0.000 0.108
Mo 2a 0.966 0.500 0.408
Mo 2a 0.094 0.500 0.790
Mo 2a 0.064 0.000 0.200
Mo 2a 0.134 0.000 0.412
Mo 2a 0.260 0.000 0.790
Hf has 11 to 14 neighbours at 2.78–3.49 Å; Ga has 10 neighbours at 2.89–3.19 Å; Mo has 8 to 10 neighbours at 2.70–3.28 Å.

The lowest states of the two searches for Hf7GaMo3, in the potential:
group  atoms  Å³/atom  meV/atom
P1        22    19.44       0.0
P1        22    19.44       5.2
P1        22    19.45      17.2
Cm        22    19.44      18.1
Pm        22    19.48      18.3
Pm        22    19.44      18.4
Cm        22    19.40      19.0
Pm        22    19.41      19.5
Pm        22    19.41      20.6
Pm        22    19.43      21.1
Pm        22    19.41      21.9
P1        22    19.40      24.4

The lowest of them:
P1; a 5.619, b 8.743, c 10.069, α 115.0, β 97.6, γ 100.9
Hf 0.931 0.414 0.089
Hf 0.412 0.321 0.181
Hf 0.885 0.217 0.279
Hf 0.691 0.460 0.530
Hf 0.172 0.362 0.631
Hf 0.149 0.774 0.735
Hf 0.631 0.677 0.834
Hf 0.424 0.909 0.081
Hf 0.907 0.813 0.179
Hf 0.395 0.718 0.278
Hf 0.190 0.957 0.526
Hf 0.672 0.858 0.630
Hf 0.650 0.279 0.744
Hf 0.138 0.178 0.837
Ga 0.335 0.132 0.357
Ga 0.737 0.054 0.459
Mo 0.484 0.505 0.001
Mo 0.842 0.628 0.366
Mo 0.243 0.552 0.450
Mo 0.074 0.583 0.915
Mo 0.978 0.004 0.000
Mo 0.580 0.085 0.918
Hf has 11 to 14 neighbours at 2.75–3.46 Å; Ga has 9 or 10 neighbours at 2.69–3.39 Å; Mo has 8 neighbours at 2.60–3.02 Å.

The lowest states of the two searches for Hf7GaMo4, in the potential:
group   atoms  Å³/atom  meV/atom
Immm       12    18.98       0.0
P4/mmm     24    19.08       1.8
Cm         24    19.01       2.1
P4mm       24    19.13       2.6
P4mm       24    19.14       2.8
Pm         24    19.07       3.0
P4mm       24    19.14       3.6
P4mm       24    19.07       4.0
Imm2       12    19.02       4.8
Cm         24    18.95       5.4
Cm         24    19.01       6.1
Pmm2       12    18.98       6.1

The lowest of them:
Immm; a 3.327, b 4.715, c 29.029, α 90.0, β 90.0, γ 90.0
Hf 4i 0.500 0.500 0.762
Hf 4j 0.000 0.500 0.667
Hf 4i 0.500 0.500 0.580
Hf 2d 0.000 0.500 0.000
Ga 2b 0.500 0.000 0.000
Mo 4i 0.000 0.000 0.583
Mo 4j 0.000 0.500 0.844
Hf has 12 or 14 neighbours at 2.85–3.39 Å; Ga has 8 neighbours at 2.85–2.89 Å; Mo has 10 neighbours at 2.69–3.39 Å.

The lowest states of the two searches for Hf5GaMo2, in the potential:
group   atoms  Å³/atom  meV/atom
P4/mmm      8    19.32       0.0
Pm         24    19.33       5.7
Pm         24    19.35       6.7
Pm         16    19.34       8.3
P4mm       24    19.35      10.3
P4mm       24    19.35      10.3
Pmm2       32    19.34      19.2
Pm         16    19.36      19.3
Cmcm       16    19.35      20.7
P1         32    19.37      22.4
P4mm       32    19.38      22.5
Pmm2       32    19.37      23.9

The lowest of them:
P4/mmm; a 3.376, b 3.376, c 13.558, α 90.0, β 90.0, γ 90.0
Hf 1b 0.000 0.000 0.500
Hf 2h 0.500 0.500 0.350
Hf 2h 0.500 0.500 0.879
Ga 1a 0.000 0.000 0.000
Mo 2g 0.000 0.000 0.765
Hf has 12 to 14 neighbours at 2.85–3.38 Å; Ga has 10 neighbours at 2.89–3.19 Å; Mo has 8 neighbours at 2.85 Å.

The lowest states of the two searches for Hf5GaMo3, in the potential:
group  atoms  Å³/atom  meV/atom
Pm        18    18.81       0.0
C2/m      18    18.79       3.7
Cm         9    18.80       6.0
Pm        18    18.76       9.3
Cm        27    18.81       9.5
Pm        18    18.77      10.6
Pm        18    18.79      11.0
Pm        18    18.78      11.1
Pm        18    18.74      12.1
P2/m      18    18.80      12.2
Pm        18    18.75      20.5
Pm        18    18.77      21.7

The lowest of them:
Pm; a 10.014, b 3.325, c 10.168, α 90.0, β 90.8, γ 90.0
Hf 1a 0.313 0.000 0.356
Hf 1a 0.626 0.000 0.032
Hf 1b 0.811 0.500 0.516
Hf 1a 0.324 0.000 0.694
Hf 1a 0.315 0.000 0.039
Hf 1a 0.634 0.000 0.699
Hf 1b 0.121 0.500 0.522
Hf 1b 0.809 0.500 0.210
Hf 1a 0.984 0.000 0.026
Hf 1a 0.969 0.000 0.720
Ga 1b 0.163 0.500 0.861
Ga 1b 0.792 0.500 0.877
Mo 1b 0.138 0.500 0.197
Mo 1b 0.486 0.500 0.522
Mo 1a 0.630 0.000 0.366
Mo 1b 0.471 0.500 0.865
Mo 1b 0.485 0.500 0.208
Mo 1a 0.987 0.000 0.345
Hf has 12 to 14 neighbours at 2.78–3.59 Å; Ga has 9 neighbours at 2.85–3.39 Å; Mo has 8 to 11 neighbours at 2.72–3.40 Å.

The lowest states of the two searches for Hf4GaMo2, in the potential:
group  atoms  Å³/atom  meV/atom
I4mm      21    18.89       0.0
I4mm      21    18.89       0.6
I4mm      21    18.96       6.1
I4mm      21    18.89       6.6
I4mm      21    18.90       6.9
Cm        14    18.90       8.1
I4mm      21    18.95       8.9
C2/m      14    18.89      11.4
C2/m      14    18.96      11.6
P4mm      14    18.88      13.2
C2/m      14    18.92      14.4
Cm        14    18.86      17.1

The lowest of them:
I4mm; a 3.385, b 3.385, c 69.224, α 90.0, β 90.0, γ 90.0
Hf 2a 0.000 0.000 0.463
Hf 2a 0.500 0.500 0.433
Hf 2a 0.000 0.000 0.220
Hf 2a 0.500 0.500 0.388
Hf 2a 0.500 0.500 0.341
Hf 2a 0.500 0.500 0.295
Hf 2a 0.500 0.500 0.249
Hf 2a 0.500 0.500 0.146
Hf 2a 0.500 0.500 0.191
Hf 2a 0.500 0.500 0.099
Hf 2a 0.500 0.500 0.055
Hf 2a 0.500 0.500 0.007
Ga 2a 0.000 0.000 0.364
Ga 2a 0.000 0.000 0.123
Ga 2a 0.000 0.000 0.031
Mo 2a 0.500 0.500 0.485
Mo 2a 0.000 0.000 0.169
Mo 2a 0.000 0.000 0.410
Mo 2a 0.000 0.000 0.319
Mo 2a 0.000 0.000 0.271
Mo 2a 0.000 0.000 0.077
Hf has 13 or 14 neighbours at 2.82–3.50 Å; Ga has 10 neighbours at 2.89–3.19 Å; Mo has 8 neighbours at 2.82–2.93 Å.
